# Phonons of Sc2O3 in DFT: YScAl16Hg2O28

Calculated with VASP (r²SCAN+rVV10) and phonopy.

## The displacements

| Run | Atom | Displacement (Å) | Energy above the undisplaced cell (meV) | Restoring force over displacement (eV/Å²) | Electronic steps |
| --- | --- | --- | --- | --- | --- |
| 1 | O 1 | 0.0000 0.0000 0.0200 | 3.84 | 14.807 | 12 |
| 2 | O 1 | 0.0000 0.0200 0.0000 | 2.38 | 10.713 | 12 |
| 3 | O 1 | −0.0200 0.0000 0.0000 | 2.80 | 11.147 | 12 |
| 4 | Sc 49 | 0.0000 0.0000 0.0200 | 3.86 | 15.521 | 12 |
| 5 | Sc 57 | −0.0141 0.0000 0.0141 | 4.03 | 16.709 | 12 |
| 6 | Sc 57 | 0.0000 0.0200 0.0000 | 4.16 | 16.996 | 12 |
| 7 | O 1 | 0.0000 0.0000 −0.0200 | 3.60 | 14.818 | 12 |
| 8 | O 1 | 0.0000 −0.0200 0.0000 | 3.48 | 10.979 | 12 |
| 9 | O 1 | 0.0200 0.0000 0.0000 | 3.25 | 11.461 | 12 |
| 10 | Sc 57 | 0.0141 0.0000 −0.0141 | 4.19 | 16.822 | 12 |
| 11 | Sc 49 | 0.0000 0.0000 −0.0200 | 3.86 | 15.519 | 12 |
| 12 | Sc 57 | 0.0000 −0.0200 0.0000 | 4.16 | 16.988 | 12 |

## The run that the report quotes

```
DAV:   6    -0.102448448699E+04    0.43654E-02   -0.85033E-02  1384   0.801E-01    0.194E-01
DAV:   7    -0.102448438421E+04    0.10278E-03   -0.69045E-03  1296   0.418E-01    0.896E-02
DAV:   8    -0.102448440093E+04   -0.16717E-04   -0.52826E-04  1520   0.922E-02    0.101E-01
DAV:   9    -0.102448422595E+04    0.17497E-03   -0.26687E-04  1304   0.640E-02    0.630E-02
DAV:  10    -0.102448415308E+04    0.72877E-04   -0.30027E-04  1408   0.492E-02    0.250E-02
DAV:  11    -0.102448413942E+04    0.13657E-04   -0.84142E-05  1136   0.297E-02    0.228E-03
DAV:  12    -0.102448413927E+04    0.15003E-06   -0.59587E-06   704   0.168E-02
   1 F= -.10244841E+04 E0= -.10244841E+04  d E =-.270737E-21
```

```
  FREE ENERGIE OF THE ION-ELECTRON SYSTEM (eV)
  ---------------------------------------------------
  free  energy   TOTEN  =     -1024.48413927 eV

  energy  without entropy=    -1024.48413927  energy(sigma->0) =    -1024.48413927
 POSITION                                       TOTAL-FORCE (eV/Angst)
 -----------------------------------------------------------------------------------
     -8.74733      1.51638      6.07178        -0.007452      0.019280      0.000977
     -3.84247      6.42124      1.16692        -0.001586      0.029750     -0.004913
     -8.29334      3.73795      3.84247         0.031537      0.045457      0.017099
     -3.38848      8.64281      8.74733         0.027236      0.002024      0.010059
     -6.07178      5.96725      3.38848        -0.005402     -0.001643     -0.030542
     -1.16692      1.06239      8.29334         0.003192     -0.016734     -0.030425
     -8.29334      6.07178      1.06239         0.024662      0.034638     -0.004664
     -3.38848      1.16692      5.96725         0.027559     -0.010363     -0.010250
     -3.73795      1.06239      1.51638        -0.010041     -0.015959      0.024672
     -8.64281      5.96725      6.42124        -0.006614     -0.002865      0.017829
     -6.42124      6.07178      8.74733        -0.029583      0.000390      0.012755
     -1.51638      1.16692      3.84247        -0.032234     -0.021945      0.011066
     -6.07178      3.84247      1.51638         0.017125      0.018453      0.023554
     -1.16692      8.74733      6.42124         0.008536      0.003440      0.023698
     -3.73795      8.74733      3.38848        -0.001690      0.004243     -0.029398
     -8.64281      3.84247      8.29334        -0.005098      0.017369     -0.036258
     -6.42124      3.73795      5.96725        -0.025172      0.012725     -0.007524
     -1.51638      8.64281      1.06239        -0.022542     -0.009518     -0.009274
     -1.06239      3.38848      6.07178         0.007525     -0.024220      0.006145
     -5.96725      8.29334      1.16692         0.003700     -0.036511     -0.002297
     -5.96725      1.51638      3.73795         0.017162      0.017544      0.010106
     -1.06239      6.42124      8.64281         0.013457      0.029823      0.018528
     -3.84247      3.38848      3.73795        -0.019524     -0.024358      0.007480
     -8.74733      8.29334      8.64281        -0.013512     -0.034686      0.013439
     -5.96725      3.38848      8.64281         0.010652     -0.024161      0.006241
     -1.06239      8.29334      3.73795         0.016870     -0.043163      0.003826
     -6.42124      1.16692      1.06239        -0.022367     -0.016285     -0.014444
     -1.51638      6.07178      5.96725        -0.021014      0.003278     -0.010420
     -8.64281      8.74733      1.51638        -0.006098     -0.006700      0.029510
     -3.73795      3.84247      6.42124        -0.009715      0.010415      0.031400
     -6.42124      8.64281      3.84247        -0.032566     -0.003932      0.005902
     -1.51638      3.73795      8.74733        -0.033779      0.015601      0.009762
     -1.16692      3.84247      3.38848         0.016061      0.048722     -0.034156
     -6.07178      8.74733      8.29334         0.004476      0.007506     -0.025654
     -8.29334      8.64281      5.96725         0.024266     -0.002430     -0.012924
     -3.38848      3.73795      1.06239         0.026890      0.014975     -0.015338
     -8.64281      1.06239      3.38848        -0.005750     -0.026872     -0.024624
     -3.73795      5.96725      8.29334        -0.002155     -0.009682     -0.022740
     -1.16692      5.96725      1.51638        -0.006784      0.030368      0.018255
     -6.07178      1.06239      6.42124         0.007347     -0.012706      0.028399
     -8.29334      1.16692      8.74733         0.030598     -0.014753      0.007366
     -3.38848      6.07178      3.84247         0.027909      0.002709      0.005004
     -3.84247      1.51638      8.64281        -0.010801      0.025071      0.005812
     -8.74733      6.42124      3.73795        -0.005395      0.078778      0.012251
     -8.74733      3.38848      1.16692        -0.013059      0.019680     -0.004384
     -3.84247      8.29334      6.07178        -0.010150     -0.029064     -0.006507
     -1.06239      1.51638      1.16692         0.004184      0.010965     -0.008443
     -5.96725      6.42124      6.07178         0.010378      0.029867     -0.006119
     -7.35729      2.45243      7.35729        -0.004190      0.000457     -0.000805
     -2.45243      7.35729      2.45243        -0.028949      0.019304      0.010614
     -7.35729      2.45243      2.45243        -0.051089      0.044646     -0.003252
     -2.45243      7.35729      7.35729        -0.003411      0.002431     -0.002612
     -2.45243      2.45243      7.35729         0.003251      0.002456     -0.002855
     -7.35729      7.35729      2.45243         0.052097      0.045266     -0.003212
     -2.45243      2.45243      2.45243         0.028702      0.019526      0.010910
     -7.35729      7.35729      7.35729         0.004116      0.000145     -0.000624
     -9.45831      4.92486      2.45243        -0.006111     -0.339924      0.030477
     -4.55345      0.00000      7.35729        -0.004436      0.005505     -0.001091
     -4.90486      7.35729      4.55345         0.002922      0.000058      0.007703
      0.00000      2.45243      9.45831         0.017322      0.019644      0.038099
     -7.35729      0.35141      4.90486        -0.002954      0.009219     -0.002973
     -2.45243      5.25627      0.00000        -0.013919     -0.023749     -0.017091
     -4.90486      2.45243      0.35141        -0.003108      0.000286     -0.001922
      0.00000      7.35729      5.25627        -0.017211      0.019593      0.028873
     -2.45243      4.55345      4.90486         0.013853     -0.014405     -0.017444
     -7.35729      9.45831      0.00000         0.003015      0.018476     -0.003050
     -5.25627      4.90486      7.35729         0.004551     -0.008163     -0.003087
     -0.35141      0.00000      2.45243         0.004424      0.028307      0.002393
     -5.25627      0.00000      2.45243         0.004336      0.013252     -0.001358
     -0.35141      4.90486      7.35729         0.004477     -0.016727     -0.002804
      0.00000      7.35729      0.35141        -0.007083      0.042537     -0.046170
     -4.90486      2.45243      5.25627        -0.000838      0.001932     -0.008807
     -7.35729      4.55345      0.00000        -0.008129     -0.044206      0.007081
     -2.45243      9.45831      4.90486        -0.000988      0.015893      0.000646
      0.00000      2.45243      4.55345         0.006921      0.042046     -0.035766
     -4.90486      7.35729      9.45831         0.000662      0.001684      0.000489
     -2.45243      0.35141      0.00000         0.001098      0.006592      0.000593
     -7.35729      5.25627      4.90486         0.008199     -0.053797      0.006951
     -9.45831      0.00000      7.35729        -0.004344      0.012833      0.000294
     -4.55345      4.90486      2.45243        -0.004428     -0.015638     -0.000040
 -----------------------------------------------------------------------------------
    total drift:                               -0.000212      0.001099     -0.000461
```

## Frequencies at the wave vectors that the supercell holds, in THz

(0.500, 0.500, 0.500): 4.09 4.09 4.28 4.28 4.28 4.76 4.86 4.90 4.90 4.90 5.06 5.06 5.14 5.14 5.14 5.98 5.98 6.04 6.04 6.04 7.36 7.36 7.36 7.54 7.98 7.98 7.98 8.10 8.10 8.10 8.32 8.32 8.32 8.85 9.50 9.50 9.50 9.77 9.77 9.84 9.84 9.84 9.93 10.02 10.02 10.02 10.09 10.09 10.09 10.60 10.60 10.60 10.66 10.66 10.66 10.73 10.73 10.87 10.87 10.97 10.97 10.97 11.16 11.44 11.44 11.44 11.51 11.51 11.74 11.74 11.75 11.75 11.75 12.24 12.32 12.32 12.57 12.76 12.76 12.76 12.98 12.98 12.98 13.26 13.26 13.26 13.75 13.75 13.75 13.91 14.71 14.71 15.08 15.08 15.08 15.47 15.79 15.79 15.79 15.98 15.98 16.05 16.05 16.05 17.02 17.02 17.02 18.56 18.61 18.61 18.61 18.89 18.89 18.89 20.31 20.31 20.31 21.12 21.12 21.12

Further known sources of error: the mesh of k-points or wave vectors.
